# Excerpts of the magnetic runs: CuBPbBr7 (part 2 of 5)

These runs are our DFT code's, and start from VASP's structure. Unless another functional is named they are based on r²SCAN, with a Hubbard U where the polymorph has one.

The nominal charges in CuBPbBr7 are Cu +2, B +3, Pb +2 and Br -1.

Classical Monte Carlo on the fitted couplings, without anisotropy, polymorph S11. Those that aren't determined keep the damped fit's own values. The order parameter m is the root of the spins' share in their strongest wavevector, and the other columns are the largest cell's. χ is from the net moment's mean square with nothing subtracted, so in a cell with a net moment it grows with the cell
T (K)  m, 384 spins  m, 864 spins  m, 3456 spins  C (k_B a spin)  χ (μB/T a spin)  net moment / saturation  wavevector
4.3    0.697         0.553         0.573          1.03            0.000252         0.002                    0.333 0.778 0
5.32   0.705         0.534         0.566          1.02            0.000216         0.002                    0.333 0.778 0.75
7.06   0.745         0.523         0.516          1.14            0.000223         0.003                    0.333 0.778 0.75
9.37   0.708         0.500         0.591          1.06            0.000228         0.003                    0.333 0.778 0.5
11.6   0.677         0.497         0.522          0.97            0.000234         0.004                    0.333 0.778 0.5
15.4   0.654         0.462         0.501          1.30            0.000246         0.004                    0.333 0.778 0.25
20     0.534         0.407         0.357          1.28            0.000242         0.005                    0.333 0.778 0.75
25.2   0.379         0.275         0.206          1.31            0.000261         0.006                    0.333 0.778 0.75
33.5   0.287         0.209         0.120          0.97            0.00027          0.007                    0.333 0.778 0.25
44.4   0.249         0.180         0.099          0.98            0.000281         0.008                    0.333 0.778 0.25

Peaks in that Monte Carlo, polymorph S11
spins  peak of m's variance (K)  maximum of smoothed C (K)  its height (k_B a spin)
384    16.12                     21.9                       1.34
864    19.86                     20                         1.37
3456   13.4                      21.9                       1.31
peak of m's variance for 8 sets of couplings drawn from the fit's errors, each cooled through half as many temperatures, 384 spins (K): 13.86, 9.99, 16.78, 17.58, 12.1, 10.23, 9.15, 8.72
their standard deviation (K): 3.44
m at the lowest temperature (2 K), from the smallest cell to the largest: 0.769, 0.556, 0.640
the largest cell's strongest wavevector at the 23 temperatures below the peak: 0.333 0.778 0.75 at 12; 0.333 0.778 0.5 at 7; 0.333 0.778 0 at 3; 0.333 0.778 0.25 at 1
its highest m there: 0.680, too low to establish an order with one wavevector

The lowest order after its own relaxation in r²SCAN+U+D4, polymorph S11. A supercell has its own k-mesh, so this energy doesn't compare with the primitive cell's
state         atoms  volume (Å³ an atom)  space group  E (eV)         gap (eV)  moments (μB)
lowest order  40     31.306               P-1          -153062.57185  1.164     Cu +0.46,-0.46,-0.46,+0.46 Br |m| 0.00 to 0.18


Our DFT code, the lowest of the runs with spin–orbit coupling, polymorph S11. Fully relativistic potentials give this energy a zero of its own.
  R²SCAN+U gives a shell that isn't half full too little orbital moment, in an f shell by several times, so its orbital and total
  moments here are unreliable
Magnetization: |M| = 0.0000 μB,  M = (+0.0000, -0.0000, -0.0000) μB
E sigma→0 (E₀):  -152821.395926 eV
--- Hubbard shell moments (per corrected site; Tr N in electrons; μ in μ_B) ---
  shell 0 (Cu): Tr N=9.5490  μ_S=(-0.3007, +0.2591, -0.1155)  μ_L=(-0.0094, +0.0026, -0.0003)  μ=(-0.3101, +0.2616, -0.1159)
  shell 1 (Cu): Tr N=9.5490  μ_S=(+0.3007, -0.2591, +0.1155)  μ_L=(+0.0094, -0.0026, +0.0003)  μ=(+0.3101, -0.2616, +0.1158)
  shell 2 (Cu): Tr N=9.5490  μ_S=(+0.3007, -0.2591, +0.1155)  μ_L=(+0.0094, -0.0026, +0.0003)  μ=(+0.3101, -0.2616, +0.1159)
  shell 3 (Cu): Tr N=9.5490  μ_S=(-0.3007, +0.2591, -0.1155)  μ_L=(-0.0094, +0.0026, -0.0003)  μ=(-0.3101, +0.2616, -0.1158)



Our DFT code, high-frequency dielectric tensor by linear response in HSE06, polymorph S11, and the hybrid's share of exact exchange
  3.589   -0.317   -0.010
 -0.317    3.799    0.038
 -0.010    0.038    3.346
3 / trace = 3 / 10.734 = 0.279
Our DFT code warned that the k-mesh looks too coarse for this response.


The lowest order's own cell after that relaxation, and its moments over 0.3 μB, polymorph S11
a =   0.7520   6.1181  -0.0756  (Å; length 6.165)
b =  -8.4367  -0.0464   0.0046  (Å; length 8.437)
c =  -4.0174   1.1899  23.8999  (Å; length 24.264)
element  fractional position   moment (μB)
Cu       0.6669 0.0562 0.4910  +0.63
Cu       0.1649 0.8075 0.4911  -0.63
Cu       0.6669 0.5562 0.4910  -0.63
Cu       0.1649 0.3075 0.4911  +0.63

Starting structure, polymorph S13, as r²SCAN+rVV10 relaxed it
atoms  volume (Å³ an atom)
20     30.316

Our DFT code, linear response in r²SCAN+U, polymorph S13, in a first state, with U in = Cu 4.0 eV, cell repeated 2×2×1
Crystal: 80 atoms, lattice volume = 2425.311 Å³
Cu (atom 2 and its equivalents): n₀ = 9.5463, χ₀ = -0.1305 eV⁻¹, χ = -0.0885 eV⁻¹, U = 3.635 eV
Cu (atom 3 and its equivalents): n₀ = 9.5410, χ₀ = -0.1304 eV⁻¹, χ = -0.0890 eV⁻¹, U = 3.573 eV

Our DFT code, linear response in r²SCAN+U, polymorph S13, in the lowest state of the search below, with U in = Cu 3.6 eV, cell repeated 2×2×1
Crystal: 80 atoms, lattice volume = 2425.311 Å³
Cu (atom 2 and its equivalents): n₀ = 9.5420, χ₀ = -0.1311 eV⁻¹, χ = -0.0891 eV⁻¹, U = 3.596 eV
Cu (atom 3 and its equivalents): n₀ = 9.5369, χ₀ = -0.1309 eV⁻¹, χ = -0.0895 eV⁻¹, U = 3.536 eV

U by element, polymorph S13. The U used comes from the state before the last search, as the mean over that element's sites, and the last column is how far it moves when recalculated in that search's lowest state
element  U used (eV)  from             change (eV)
Cu       3.6          linear response  -0.03

Occupation-matrix control in r²SCAN+U, polymorph S13, Cu with 9 electrons: 5 of 5 starts converged, and the lowest 5 end within 1 meV an ion of each other
above lowest (eV an ion)  gap (eV)  moments (μB)
0.0000                    0.61      Cu +0.47,+0.48 Br |m| 0.00 to 0.18

Our DFT code, U-ramping in r²SCAN+U, polymorph S13 (some columns)
ramp step   1: up U = 0.0000 eV  F+E_penalty+E_count = -76530.26670190 eV  (n_scf = 28, accepted)
ramp step   2: up U = 0.2500 eV  F+E_penalty+E_count = -76530.19574346 eV  (n_scf = 9, accepted)
ramp step   3: up U = 0.5000 eV  F+E_penalty+E_count = -76530.12498998 eV  (n_scf = 9, accepted)
ramp step   4: up U = 1.0000 eV  F+E_penalty+E_count = -76529.98407586 eV  (n_scf = 9, accepted)
ramp step   5: up U = 1.5000 eV  F+E_penalty+E_count = -76529.84392269 eV  (n_scf = 9, accepted)
ramp step   6: up U = 2.2500 eV  F+E_penalty+E_count = -76529.63506519 eV  (n_scf = 11, accepted)
ramp step   7: up U = 3.0000 eV  F+E_penalty+E_count = -76529.42781641 eV  (n_scf = 11, accepted)
ramp step   8: up U = 3.6000 eV  F+E_penalty+E_count = -76529.26317670 eV  (n_scf = 11, accepted)

The routes to the ground state at that U, polymorph S13. Each is named for its start, which the run is free to leave. The fillings tried have the nominal charge's count of electrons, or one within an electron of it. Where none of them beat the state that the search began with, an element's lowest filling is that state's
route                          E (eV)        gap (eV)  moments (μB)
lowest of all                  -76529.26318  0.606     Cu +0.47,+0.48 Br |m| 0.00 to 0.18
each element's lowest filling  -76529.26318  0.606     Cu +0.47,+0.48 Br |m| 0.00 to 0.18
Our code's search              -76529.26318  0.606     Cu +0.47,+0.48 Br |m| 0.00 to 0.18
U-ramping                      -76529.26318  0.606     Cu +0.47,+0.48 Br |m| 0.00 to 0.18

The state that goes on, after relaxation of the cell and atoms in r²SCAN+U+D4, polymorph S13
state      atoms  volume (Å³ an atom)  space group  E (eV)        gap (eV)  moments (μB)
filling 1  20     31.096               P-1          -76531.25062  0.609     Cu +0.47,+0.48 Br |m| 0.00 to 0.18

The primitive cell to which the supercells and wavevectors below refer, and its spins, polymorph S13
a =   4.2425   0.0076   0.0107  (Å; length 4.243)
b =  -0.7183   6.1045   0.0081  (Å; length 6.147)
c =  -1.8731  -1.4852  24.0016  (Å; length 24.120)
element  fractional position   moment (μB)
Cu       0.0546 0.0062 0.5036  +0.47
Cu       0.5542 0.5063 0.5037  +0.48

Collinear spin orders in r²SCAN+U, polymorph S13: the lowest 14 of 50, each against parallel spins in its own supercell (rows of the matrix on the primitive cell)
supercell    spins     above parallel (meV a primitive cell)  gap (eV)
101/011/004  uududdud  -29.681                                1.06
101/011/004  uuuudddd  -29.535                                1.06
101/010/002  uudd      -29.466                                1.05
100/011/002  uudd      -29.327                                1.06
101/011/004  ddduuuud  -29.222                                1.05
101/011/003  uududd    -21.586                                0.96
100/011/003  uuuddd    -21.476                                0.96
101/010/003  uuuddd    -21.398                                0.96
101/011/003  uuuudd    -20.982                                0.94
101/010/003  uuuudd    -20.916                                0.93
101/012/004  uuuduudd  -19.728                                0.92
102/011/004  uuuuuddd  -19.702                                0.93
101/011/004  uuuuuddd  -19.582                                0.81
101/011/004  uuuududd  -16.758                                0.76

The order that is called the lowest from here on, polymorph S13
uudd in 101/010/002
It lies 0.215 meV a primitive cell above uududdud in 101/011/004, and is taken because a near-tie goes to the earlier supercell in a fixed list, and to parallel spins.

Heisenberg fit, E = −Σ J s·s′ over pairs of unit spins within 13.5 Å, polymorph S13: 49 orders, rms energy 18.050 meV, rms miss of an order that is left out 1.273 meV
pair   distance (Å)  pairs a cell  J (meV)  error (meV)
Cu–Cu  3.53–3.53     2             8.760    0.106
Cu–Cu  3.93–3.93     2             0.002    0.105
Cu–Cu  4.24–4.24     2             -0.020   0.115
Cu–Cu  6.15–6.15     2             0.134    0.092
Cu–Cu  6.74–6.74     2             0.062    0.174
Cu–Cu  7.06–7.06     2             -11.588  0.087
Cu–Cu  7.38–7.38     2             0.092    0.166
Cu–Cu  7.86–7.86     2             -0.145   0.142
Cu–Cu  8.48–8.49     2             0.001    0.066
Cu–Cu  9.22–9.22     2             -0.052   0.099
Cu–Cu  9.69–9.70     2             0.104    0.100
Cu–Cu  9.89–9.89     2             0.044    0.172
Cu–Cu  10.58–10.58   2             -0.685   0.096
Cu–Cu  10.70–10.70   2             0.018    0.148
Cu–Cu  11.04–11.04   2             0.041    0.169
Cu–Cu  11.37–11.38   2             -0.105   0.158
Cu–Cu  11.79–11.79   2             0.023    0.123
Cu–Cu  12.29–12.29   2             -0.028   0.066
Cu–Cu  12.53–12.53   2             -0.014   0.172
Cu–Cu  12.73–12.73   2             0.011    0.097
Cu–Cu  13.23–13.23   2             0.057    0.135
Cu–Cu  13.46–13.46   2             -0.017   0.169
Cu–Cu  13.48–13.48   2             -0.145   0.133

Our DFT code, HSE06, polymorph S13, the lowest order, run in supercell 101/010/002
Crystal: 40 atoms, lattice volume = 1243.828 Å³
Magnetization: 0.0000 μB (170.0000 up, 170.0000 down)
Absolute magnetization: 4.0990 μB (∫|ρ↑−ρ↓|, with the PAW one-centre terms)
E sigma→0 (E₀):  -152766.102317 eV

Our DFT code, HSE06, polymorph S13, a rival (uuud in 101/010/002), run in supercell 101/010/002
Crystal: 40 atoms, lattice volume = 1243.828 Å³
Magnetization: 2.0000 μB (171.0000 up, 169.0000 down)
Absolute magnetization: 4.1364 μB (∫|ρ↑−ρ↓|, with the PAW one-centre terms)
E sigma→0 (E₀):  -152766.079204 eV

That rival above the lowest order, polymorph S13. It is the closest among the orders that fit one supercell with the lowest, kept their moments before the hybrid and differ from it in the fitted pairs' alignments. The hybrid's difference is rounded to a hundredth of a meV
functional  meV a primitive cell
r²SCAN+U    19.494
HSE06       11.560
other orders that lie below that rival in r²SCAN+U and weren't run in HSE06: 21, the nearest within 0.069 meV of the lowest

Classical Monte Carlo on the fitted couplings, without anisotropy, polymorph S13. The order parameter m is the root of the spins' share in their strongest wavevector, and the other columns are the largest cell's. χ is from the net moment's mean square with nothing subtracted, so in a cell with a net moment it grows with the cell
T (K)  m, 384 spins  m, 864 spins  m, 3456 spins  C (k_B a spin)  χ (μB/T a spin)  net moment / saturation  wavevector
7.46   0.730         0.805         0.578          0.90            0.000227         0.003                    0.458 0.111 0.25
9.9    0.627         0.719         0.555          0.99            0.000239         0.003                    0.458 0.111 0
12.2   0.610         0.631         0.511          1.20            0.000235         0.004                    0.458 0.111 0.25
16.2   0.432         0.623         0.430          1.29            0.000233         0.004                    0.458 0.111 0.75
20.1   0.394         0.531         0.429          1.01            0.000244         0.005                    0.458 0.111 0.75
26.7   0.327         0.306         0.240          1.32            0.00028          0.006                    0.458 0.111 0.75
35.4   0.275         0.210         0.129          0.97            0.000308         0.007                    0.5 0.056 0.25
47     0.240         0.177         0.097          0.85            0.000293         0.008                    0.458 0 0.5
58.1   0.226         0.161         0.088          0.73            0.000322         0.010                    0.5 0.056 0.25

Peaks in that Monte Carlo, polymorph S13
spins  peak of m's variance (K)  maximum of smoothed C (K)  its height (k_B a spin)
384    5.03                      17.4                       1.40
864    6.97                      23.1                       1.38
3456   23.51                     23.1                       1.64
peak of m's variance for 8 sets of couplings drawn from the fit's errors, each cooled through half as many temperatures, 384 spins (K): 6.2, 23.57, 11.56, 6.45, 20.94, 6.5, 18.63, 15.59
their standard deviation (K): 7.0
m at the lowest temperature (2 K), from the smallest cell to the largest: 0.715, 0.710, 0.571
the largest cell's strongest wavevector at the 32 temperatures below the peak: 0.458 0.111 0.75 at 11; 0.458 0.111 0.5 at 8; 0.458 0.111 0.25 at 8; 0.458 0.111 0 at 5
its highest m there: 0.708

The lowest order after its own relaxation in r²SCAN+U+D4, polymorph S13. A supercell has its own k-mesh, so this energy doesn't compare with the primitive cell's
state         atoms  volume (Å³ an atom)  space group  E (eV)         gap (eV)  moments (μB)
lowest order  40     31.437               P1           -153062.57361  1.151     Cu +0.46,+0.46,-0.46,-0.46 Br |m| 0.00 to 0.17


Our DFT code, the lowest of the runs with spin–orbit coupling, polymorph S13. Fully relativistic potentials give this energy a zero of its own.
  R²SCAN+U gives a shell that isn't half full too little orbital moment, in an f shell by several times, so its orbital and total
  moments here are unreliable
Magnetization: |M| = 0.0000 μB,  M = (-0.0000, +0.0000, +0.0000) μB
E sigma→0 (E₀):  -152821.437645 eV
--- Hubbard shell moments (per corrected site; Tr N in electrons; μ in μ_B) ---
  shell 0 (Cu): Tr N=9.5490  μ_S=(-0.2990, -0.2488, +0.1398)  μ_L=(-0.0087, -0.0026, +0.0013)  μ=(-0.3077, -0.2515, +0.1411)
  shell 1 (Cu): Tr N=9.5487  μ_S=(-0.2988, -0.2487, +0.1396)  μ_L=(-0.0091, -0.0026, +0.0010)  μ=(-0.3079, -0.2513, +0.1407)
  shell 2 (Cu): Tr N=9.5490  μ_S=(+0.2990, +0.2488, -0.1398)  μ_L=(+0.0087, +0.0026, -0.0013)  μ=(+0.3077, +0.2515, -0.1411)
  shell 3 (Cu): Tr N=9.5487  μ_S=(+0.2988, +0.2487, -0.1396)  μ_L=(+0.0091, +0.0026, -0.0010)  μ=(+0.3079, +0.2513, -0.1407)



Our DFT code, high-frequency dielectric tensor by linear response in HSE06, polymorph S13, and the hybrid's share of exact exchange
  3.610    0.328    0.012
  0.328    3.827    0.044
  0.012    0.044    3.385
3 / trace = 3 / 10.823 = 0.277
Our DFT code warned that the k-mesh looks too coarse for this response.


The lowest order's own cell after that relaxation, and its moments over 0.3 μB, polymorph S13
a =  -0.7583   6.1204  -0.0797  (Å; length 6.168)
b =  -8.4393   0.0466  -0.0030  (Å; length 8.439)
c =   2.3123  -1.8555  23.9361  (Å; length 24.119)
element  fractional position   moment (μB)
Cu       0.0062 0.7236 0.5035  +0.63
Cu       0.5059 0.4752 0.5033  +0.63
Cu       0.0061 0.2236 0.5035  -0.63
Cu       0.5059 0.9752 0.5033  -0.63

Starting structure, polymorph S2, as r²SCAN+rVV10 relaxed it
atoms  volume (Å³ an atom)
60     29.869

Our DFT code, linear response in r²SCAN+U, polymorph S2, in a first state, with U in = Cu 4.0 eV, cell repeated 1×1×1
Crystal: 60 atoms, lattice volume = 1792.169 Å³
Cu (atom 6 and its equivalents): n₀ = 9.5463, χ₀ = -0.1293 eV⁻¹, χ = -0.0881 eV⁻¹, U = 3.612 eV
Cu (atom 7 and its equivalents): n₀ = 9.5462, χ₀ = -0.1294 eV⁻¹, χ = -0.0882 eV⁻¹, U = 3.612 eV
Cu (atom 8 and its equivalents): n₀ = 9.5496, χ₀ = -0.1275 eV⁻¹, χ = -0.0872 eV⁻¹, U = 3.622 eV
Cu (atom 9 and its equivalents): n₀ = 9.5411, χ₀ = -0.1304 eV⁻¹, χ = -0.0889 eV⁻¹, U = 3.580 eV
Cu (atom 10 and its equivalents): n₀ = 9.5413, χ₀ = -0.1303 eV⁻¹, χ = -0.0889 eV⁻¹, U = 3.581 eV
Cu (atom 11 and its equivalents): n₀ = 9.5499, χ₀ = -0.1274 eV⁻¹, χ = -0.0872 eV⁻¹, U = 3.623 eV

Our DFT code, linear response in r²SCAN+U, polymorph S2, in the lowest state of the search below, with U in = Cu 3.61 eV, cell repeated 1×1×1
Crystal: 60 atoms, lattice volume = 1792.169 Å³
Cu (atom 6 and its equivalents): n₀ = 9.5419, χ₀ = -0.1299 eV⁻¹, χ = -0.0887 eV⁻¹, U = 3.576 eV
Cu (atom 7 and its equivalents): n₀ = 9.5419, χ₀ = -0.1299 eV⁻¹, χ = -0.0887 eV⁻¹, U = 3.575 eV
Cu (atom 8 and its equivalents): n₀ = 9.5451, χ₀ = -0.1281 eV⁻¹, χ = -0.0878 eV⁻¹, U = 3.584 eV
Cu (atom 9 and its equivalents): n₀ = 9.5369, χ₀ = -0.1309 eV⁻¹, χ = -0.0894 eV⁻¹, U = 3.544 eV
Cu (atom 10 and its equivalents): n₀ = 9.5371, χ₀ = -0.1309 eV⁻¹, χ = -0.0894 eV⁻¹, U = 3.546 eV
Cu (atom 11 and its equivalents): n₀ = 9.5454, χ₀ = -0.1280 eV⁻¹, χ = -0.0877 eV⁻¹, U = 3.585 eV

U by element, polymorph S2. The U used comes from the state before the last search, as the mean over that element's sites, and the last column is how far it moves when recalculated in that search's lowest state
element  U used (eV)  from             change (eV)
Cu       3.61         linear response  -0.04

Occupation-matrix control in r²SCAN+U, polymorph S2, Cu with 9 electrons: 5 of 5 starts converged (the shell has 5 high-spin fillings), and the lowest 5 are listed
start                                  above lowest (eV an ion)  gap (eV)  moments (μB)
↑ z2 xz yz x2-y2 xy, ↓ z2 xz yz xy     0.0000                    0.74      Cu |m| 0.46 to 0.47 Br |m| 0.00 to 0.19
↑ z2 xz yz x2-y2 xy, ↓ xz yz x2-y2 xy  0.0000                    0.74      Cu |m| 0.46 to 0.47 Br |m| 0.00 to 0.19
↑ z2 xz yz x2-y2 xy, ↓ z2 yz x2-y2 xy  0.0000                    0.75      Cu |m| 0.46 to 0.47 Br |m| 0.00 to 0.19
↑ z2 xz yz x2-y2 xy, ↓ z2 xz yz x2-y2  0.0297                    0.00      Cu |m| 0.00 to 0.48 Br |m| 0.00 to 0.19
↑ z2 xz yz x2-y2 xy, ↓ z2 xz x2-y2 xy  0.1438                    0.00      Cu |m| 0.00 to 0.47

Our DFT code, U-ramping in r²SCAN+U, polymorph S2 (some columns)
ramp step   1: up U = 0.0000 eV  F+E_penalty+E_count = -229591.10958803 eV  (n_scf = 27, accepted)
ramp step   2: up U = 0.2500 eV  F+E_penalty+E_count = -229590.89346637 eV  (n_scf = 11, accepted)
ramp step   3: up U = 0.5000 eV  F+E_penalty+E_count = -229590.67803127 eV  (n_scf = 11, accepted)
ramp step   4: up U = 1.0000 eV  F+E_penalty+E_count = -229590.24916191 eV  (n_scf = 11, accepted)
ramp step   5: up U = 1.5000 eV  F+E_penalty+E_count = -229589.82287862 eV  (n_scf = 11, accepted)
ramp step   6: up U = 2.2500 eV  F+E_penalty+E_count = -229589.18814556 eV  (n_scf = 12, accepted)
ramp step   7: up U = 3.0000 eV  F+E_penalty+E_count = -229588.55893032 eV  (n_scf = 12, accepted)
ramp step   8: up U = 3.6100 eV  F+E_penalty+E_count = -229588.05124267 eV  (n_scf = 12, accepted)

The routes to the ground state at that U, polymorph S2. Each is named for its start, which the run is free to leave. The fillings tried have the nominal charge's count of electrons, or one within an electron of it. Where none of them beat the state that the search began with, an element's lowest filling is that state's
route                          E (eV)         gap (eV)  moments (μB)
lowest of all                  -229588.05124  0.744     Cu +0.47,+0.47,+0.46,+0.47,+0.47,+0.46 Br |m| 0.00 to 0.19
each element's lowest filling  -229588.05124  0.744     Cu +0.47,+0.47,+0.46,+0.47,+0.47,+0.46 Br |m| 0.00 to 0.19
Our code's search              -229587.02265  0.0       Cu +0.00,+0.00,+0.00,+0.00,+0.00,+0.00
U-ramping                      -229588.05124  0.744     Cu +0.47,+0.47,+0.46,+0.47,+0.47,+0.46 Br |m| 0.00 to 0.19

The state that goes on, after relaxation of the cell and atoms in r²SCAN+U+D4, polymorph S2
state      atoms  volume (Å³ an atom)  space group  E (eV)         gap (eV)  moments (μB)
filling 1  60     30.625               P-1          -229593.73274  0.863     Cu +0.47,+0.47,+0.46,+0.47,+0.47,+0.46 Br |m| 0.00 to 0.19

The primitive cell to which the supercells and wavevectors below refer, and its spins, polymorph S2
a =   6.9821   0.0025   0.0047  (Å; length 6.982)
b =  -3.4610   8.5663  -0.0163  (Å; length 9.239)
c =  -0.7608  -4.3897  30.7238  (Å; length 31.045)
element  fractional position   moment (μB)
Cu       0.9127 0.9972 0.1687  +0.47
Cu       0.4116 0.9965 0.1640  +0.47
Cu       0.8422 0.9963 0.4993  +0.47
Cu       0.3421 0.9962 0.4994  +0.47
Cu       0.9839 0.9991 0.8334  +0.47
Cu       0.4839 0.9990 0.8334  +0.46

Collinear spin orders in r²SCAN+U, polymorph S2: the lowest 14 of 36, each against parallel spins in its own supercell (rows of the matrix on the primitive cell)
supercell    spins         above parallel (meV a primitive cell)  gap (eV)
110/020/001  ududddduduuu  -24.269                                1.19
101/010/002  ududdududuud  -24.225                                1.19
110/020/001  uduuuududddd  -22.360                                1.18
101/010/002  uduuuddudddu  -22.322                                1.18
110/020/001  uududddduduu  -22.190                                1.17
101/011/002  uuduuudduddd  -22.184                                1.17
110/020/001  udddduduuuud  -20.424                                1.18
101/010/002  udddddduuuuu  -20.376                                1.18
101/010/002  uuuududdddud  -20.311                                1.17
101/011/002  uuuudddddduu  -20.284                                1.17
110/020/001  uuuudddddduu  -20.280                                1.17
110/020/001  uuududdddudu  -20.254                                1.17
101/011/002  uudududdudud  -20.252                                1.17
101/010/002  uuuudddddduu  -18.370                                1.17

The order that is called the lowest from here on, polymorph S2
ududddduduuu in 110/020/001

Heisenberg fit, E = −Σ J s·s′ over pairs of unit spins within 11.0 Å, polymorph S2: 36 orders, rms energy 59.834 meV, rms miss of an order that is left out 1.671 meV
pair   distance (Å)  pairs a cell  J (meV)         error (meV)
Cu–Cu  3.49–3.50     6             10.145          0.307
Cu–Cu  6.98–6.98     6             -6.782          0.043
Cu–Cu  8.55–8.57     5             -0.024          0.072
Cu–Cu  8.58–8.58     1             -0.007          0.233
Cu–Cu  9.24–9.24     6             -0.009          0.042
Cu–Cu  9.26–9.26     6             0.004           0.041
Cu–Cu  10.29–10.29   2             0.082           0.127
Cu–Cu  10.39–10.39   2             -0.012          0.123
Cu–Cu  10.44–10.44   2             0.079           0.123
Cu–Cu  10.47–10.48   6             not determined
Cu–Cu  10.63–10.63   2             0.006           0.118
Cu–Cu  10.72–10.73   2             0.014           0.130
Cu–Cu  10.77–10.77   2             -0.172          0.127

Our DFT code, HSE06, polymorph S2, the lowest order, run in supercell 110/020/001
Crystal: 120 atoms, lattice volume = 3674.961 Å³
Magnetization: 0.0000 μB (510.0000 up, 510.0000 down)
Absolute magnetization: 12.3580 μB (∫|ρ↑−ρ↓|, with the PAW one-centre terms)
E sigma→0 (E₀):  -458298.979717 eV

Our DFT code, HSE06, polymorph S2, a rival (uduuuududddd in 110/020/001), run in supercell 110/020/001
Crystal: 120 atoms, lattice volume = 3674.961 Å³
Magnetization: 0.0000 μB (510.0000 up, 510.0000 down)
Absolute magnetization: 12.3477 μB (∫|ρ↑−ρ↓|, with the PAW one-centre terms)
E sigma→0 (E₀):  -458298.976892 eV

That rival above the lowest order, polymorph S2. It is the closest among the orders that fit one supercell with the lowest, kept their moments before the hybrid and differ from it in the fitted pairs' alignments. The hybrid's difference is rounded to a hundredth of a meV
functional  meV a primitive cell
r²SCAN+U    1.909
HSE06       1.410
other orders that lie below that rival in r²SCAN+U and weren't run in HSE06: 1, the nearest within 0.044 meV of the lowest

Classical Monte Carlo on the fitted couplings, without anisotropy, polymorph S2. Those that aren't determined keep the damped fit's own values. The order parameter m is the root of the spins' share in their strongest wavevector, and the other columns are the largest cell's. χ is from the net moment's mean square with nothing subtracted, so in a cell with a net moment it grows with the cell
T (K)  m, 576 spins  m, 1152 spins  m, 4608 spins  C (k_B a spin)  χ (μB/T a spin)  net moment / saturation  wavevector
2      0.733         0.490          0.799          0.88            0.000588         0.002                    0.375 0.417 0.75
3.28   0.463         0.393          0.607          0.95            0.000556         0.003                    0.375 0.417 0.75
4.35   0.411         0.314          0.320          0.76            0.000704         0.003                    0.375 0.417 0.5
5.38   0.378         0.296          0.284          1.28            0.000608         0.004                    0.375 0.333 0.25
7.13   0.355         0.263          0.209          1.08            0.000713         0.004                    0.375 0.333 0
9.47   0.347         0.237          0.186          1.11            0.000747         0.005                    0.375 0.583 0.75
11.7   0.335         0.220          0.166          1.25            0.00074          0.006                    0.375 0.333 0
15.5   0.312         0.206          0.143          1.42            0.000825         0.007                    0.375 0.333 0.25
20     0.295         0.197          0.120          1.19            0.000946         0.008                    0.375 0.417 0
25.5   0.268         0.184          0.105          0.78            0.000827         0.009                    0.375 0.583 0
33.8   0.242         0.171          0.093          0.58            0.000821         0.010                    0.375 0.417 0.5

Peaks in that Monte Carlo, polymorph S2
spins  peak of m's variance (K)  maximum of smoothed C (K)  its height (k_B a spin)
576    3.06                      17.9                       1.30
1152   2.65                      16.7                       1.30
4608   3.97                      15.5                       1.35
peak of m's variance for 8 sets of couplings drawn from the fit's errors, each cooled through half as many temperatures, 576 spins (K): 3.9, 3.02, 4.27, 9.24, 7.33, 7.56, 4.75, 4.21
their standard deviation (K): 2.2
m at the lowest temperature (2 K), from the smallest cell to the largest: 0.733, 0.490, 0.799
the largest cell's strongest wavevector at the 7 temperatures below the peak: 0.375 0.417 0.75 at 7
its highest m there: 0.799

The lowest order after its own relaxation in r²SCAN+U+D4, polymorph S2. A supercell has its own k-mesh, so this energy doesn't compare with the primitive cell's
state         atoms  volume (Å³ an atom)  space group  E (eV)         gap (eV)  moments (μB)
lowest order  120    30.686               P-1          -459187.56028  1.186     Cu |m| 0.46 to 0.46 Br |m| 0.00 to 0.18


Our DFT code, the lowest of the runs with spin–orbit coupling, polymorph S2. Fully relativistic potentials give this energy a zero of its own.
  R²SCAN+U gives a shell that isn't half full too little orbital moment, in an f shell by several times, so its orbital and total
  moments here are unreliable
Magnetization: |M| = 0.0000 μB,  M = (+0.0000, +0.0000, -0.0000) μB
E sigma→0 (E₀):  -458464.466547 eV
--- Hubbard shell moments (per corrected site; Tr N in electrons; μ in μ_B) ---
  shell 0 (Cu): Tr N=9.5487  μ_S=(+0.4095, -0.0343, -0.0144)  μ_L=(+0.0065, +0.0000, -0.0006)  μ=(+0.4159, -0.0343, -0.0150)
  shell 1 (Cu): Tr N=9.5487  μ_S=(-0.4095, +0.0343, +0.0144)  μ_L=(-0.0065, -0.0000, +0.0006)  μ=(-0.4159, +0.0343, +0.0150)
  shell 2 (Cu): Tr N=9.5504  μ_S=(+0.4073, -0.0341, -0.0144)  μ_L=(+0.0061, -0.0005, -0.0005)  μ=(+0.4133, -0.0346, -0.0149)
  shell 3 (Cu): Tr N=9.5465  μ_S=(-0.4119, +0.0345, +0.0145)  μ_L=(-0.0068, +0.0005, +0.0006)  μ=(-0.4187, +0.0350, +0.0151)
  shell 4 (Cu): Tr N=9.5465  μ_S=(-0.4119, +0.0345, +0.0145)  μ_L=(-0.0068, +0.0005, +0.0006)  μ=(-0.4187, +0.0350, +0.0151)
  (the other shells' lines are left out)

